# Phonons of Li4Ga3Cu in DFT: Na3Li3In3Ga3Cu4C4

Calculated with VASP (r²SCAN+rVV10) and phonopy.

## The displacements

| Run | Atom | Displacement (Å) | Energy above the undisplaced cell (meV) | Restoring force over displacement (eV/Å²) | Electronic steps |
| --- | --- | --- | --- | --- | --- |
| 1 | Li 1 | −0.0162 0.0000 −0.0117 | 0.81 | 3.658 | 13 |
| 2 | Li 9 | −0.0099 −0.0099 0.0142 | 0.56 | 3.366 | 15 |
| 3 | Li 17 | −0.0162 0.0000 −0.0117 | 0.69 | 3.215 | 16 |
| 4 | Cu 33 | −0.0162 0.0000 −0.0117 | 0.89 | 4.347 | 15 |
| 5 | Ga 41 | −0.0099 −0.0099 0.0142 | 1.72 | 5.606 | 15 |
| 6 | Ga 49 | −0.0162 0.0000 −0.0117 | 1.11 | 5.508 | 16 |
| 7 | Li 1 | 0.0162 0.0000 0.0117 | 0.79 | 3.313 | 16 |
| 8 | Li 9 | 0.0099 0.0099 −0.0142 | 0.63 | 3.614 | 12 |
| 9 | Li 17 | 0.0162 0.0000 0.0117 | 0.67 | 2.977 | 15 |
| 10 | Cu 33 | 0.0162 0.0000 0.0117 | 0.90 | 4.453 | 14 |
| 11 | Ga 41 | 0.0099 0.0099 −0.0142 | 0.50 | 5.695 | 14 |
| 12 | Ga 49 | 0.0162 0.0000 0.0117 | 1.12 | 5.618 | 15 |

## The run that the report quotes

```
DAV:   9    -0.500899239250E+03   -0.97575E-04   -0.36943E-04  7000   0.117E-01    0.258E-02
DAV:  10    -0.500899275904E+03   -0.36654E-04   -0.10804E-04  8904   0.445E-02    0.119E-02
DAV:  11    -0.500899289514E+03   -0.13610E-04   -0.30516E-05  6240   0.327E-02    0.861E-03
DAV:  12    -0.500899283868E+03    0.56453E-05   -0.10028E-05  6360   0.220E-02    0.449E-03
DAV:  13    -0.500899279709E+03    0.41594E-05   -0.17494E-06  3592   0.969E-03    0.314E-03
DAV:  14    -0.500899276472E+03    0.32364E-05   -0.12013E-06  3520   0.556E-03    0.169E-03
DAV:  15    -0.500899274962E+03    0.15104E-05   -0.62165E-07  3488   0.410E-03
   1 F= -.50089927E+03 E0= -.50087811E+03  d E =-.423375E-01
```

```
  FREE ENERGIE OF THE ION-ELECTRON SYSTEM (eV)
  ---------------------------------------------------
  free  energy   TOTEN  =      -500.89927496 eV

  energy  without entropy=     -500.85693745  energy(sigma->0) =     -500.87810621
 POSITION                                       TOTAL-FORCE (eV/Angst)
 -----------------------------------------------------------------------------------
      0.00000      0.00000      0.00000         0.001010     -0.000000      0.001203
    -12.73636      0.00000     -0.00000        -0.000324     -0.000000      0.001008
     -8.49091      0.00000      0.00000        -0.000507     -0.000000      0.001329
     -4.24545      0.00000      0.00000        -0.002381     -0.000000     -0.001709
     -8.49091     -4.24545      0.00000         0.000532      0.001072     -0.000375
     -4.24545     -4.24545      0.00000         0.000317      0.000230     -0.000078
     -8.49091     -4.24545      6.09620         0.000532     -0.001072     -0.000375
     -4.24545     -4.24545      6.09620         0.000317     -0.000230     -0.000078
    -14.85909      0.00000      1.45583         0.010508     -0.000000     -0.003302
    -10.61364      0.00000      1.45583        -0.005180     -0.000000      0.003284
     -6.36818      0.00000      1.45583         0.006183     -0.000000      0.002912
     -2.12273      0.00000      1.45583         0.015783     -0.000000      0.018826
     -6.36818     -4.24545      1.45583        -0.005666      0.000240      0.003032
    -10.61364     -4.24545      7.55203         0.004988      0.000403      0.003680
     -6.36818     -4.24545      7.55203        -0.005666     -0.000240      0.003032
    -10.61364     -4.24545      1.45583         0.004988     -0.000403      0.003680
     -6.36818     -6.36818      3.04810         0.000945      0.001489      0.000076
     -2.12273     -6.36818      3.04810         0.000146     -0.000021      0.001102
     -6.36818     -6.36818      9.14429         0.000304     -0.000140      0.000701
    -10.61364     -6.36818      3.04810         0.001978     -0.000230      0.001461
     -6.36818     -2.12273      3.04810         0.000304      0.000140      0.000701
     -2.12273     -2.12273      3.04810         0.001978      0.000230      0.001461
     -6.36818     -2.12273     -3.04810         0.000945     -0.001489      0.000076
    -10.61364     -2.12273      3.04810         0.000146      0.000021      0.001102
     -8.49091     -6.36818      4.64036        -0.001812      0.013407      0.001413
     -4.24545     -6.36818      4.64036         0.000467     -0.005252     -0.003005
     -8.49091     -6.36818     -1.45583        -0.000032      0.004681     -0.003586
    -12.73636     -6.36818      4.64036         0.000263     -0.004806     -0.003598
     -8.49091     -2.12273      4.64036        -0.000032     -0.004681     -0.003586
    -12.73636     -2.12273     -1.45583         0.000263      0.004806     -0.003598
     -8.49091     -2.12273     -1.45583        -0.001812     -0.013407      0.001413
     -4.24545     -2.12273     -1.45583         0.000467      0.005252     -0.003005
     -6.36818     -6.36818      0.00000         0.000053      0.000356      0.000155
    -10.61364     -6.36818      6.09620        -0.000841     -0.000346      0.000335
     -6.36818     -6.36818      6.09620        -0.000070      0.001644      0.001694
     -2.12273     -6.36818      6.09620         0.001333     -0.001146      0.001852
     -6.36818     -2.12273      0.00000        -0.000070     -0.001644      0.001694
     -2.12273     -2.12273      0.00000         0.001333      0.001146      0.001852
     -6.36818     -2.12273      6.09620         0.000053     -0.000356      0.000155
    -10.61364     -2.12273      0.00000        -0.000841      0.000346      0.000335
     -8.49091     -6.36818      1.44552         0.002869     -0.008703     -0.031045
    -12.73636     -6.36818      7.54172         0.000339     -0.000099     -0.039677
     -8.49091     -6.36818      7.54172         0.000620     -0.000167     -0.039677
     -4.24545     -6.36818      7.54172         0.001662      0.001190     -0.038332
     -8.49091     -2.12273      1.44552         0.000620      0.000167     -0.039677
     -4.24545     -2.12273      1.44552         0.001662     -0.001190     -0.038332
     -8.49091     -2.12273      7.54172         0.002869      0.008703     -0.031045
    -12.73636     -2.12273      1.44552         0.000339      0.000099     -0.039677
     -8.47466      0.00000     -3.03643        -0.090599     -0.000000     -0.066474
     -4.24545      0.00000     -3.04810         0.002404     -0.000000     -0.000973
     -8.49091      0.00000      3.04810        -0.001293     -0.000000      0.002294
     -4.24545      0.00000      3.04810         0.002396     -0.000000     -0.000989
     -8.49091     -4.24545      3.04810        -0.000082      0.000000     -0.000950
     -4.24545     -4.24545      3.04810        -0.000062      0.002157     -0.000836
      0.00000     -4.24545      3.04810        -0.000082     -0.000000     -0.000950
    -12.73636     -4.24545      3.04810        -0.000062     -0.002157     -0.000836
     -6.36818      0.00000     -1.44552         0.029063     -0.000000      0.059528
     -2.12273      0.00000     -1.44552         0.002233     -0.000000      0.039128
    -14.85909      0.00000     -1.44552         0.000443     -0.000000      0.038993
    -10.61364      0.00000     -1.44552         0.012139     -0.000000      0.037236
     -6.36818     -4.24545      4.65067         0.000930      0.000345      0.039781
    -10.61364     -4.24545     -1.44552        -0.000118     -0.001010      0.039727
     -6.36818     -4.24545     -1.44552         0.000930     -0.000345      0.039781
    -10.61364     -4.24545      4.65067        -0.000118      0.001010      0.039727
 -----------------------------------------------------------------------------------
    total drift:                               -0.002926     -0.000630     -0.004055
```

## Frequencies at the wave vectors that the supercell holds, in THz

(−0.250, 0.250, 0.500): 2.13 2.14 3.29 3.34 3.45 3.55 4.15 4.27 4.45 4.62 4.94 5.03 8.15 8.36 8.62 8.69 9.86 9.96 11.66 11.67 12.18 12.62 13.03 13.26

(0.500, 0.000, 0.000): 2.18 2.27 3.28 3.34 3.38 3.62 4.06 4.31 4.48 4.72 4.89 4.92 8.09 8.31 8.40 9.04 9.91 9.91 11.65 11.66 12.13 12.82 12.99 13.13

(0.500, 0.500, 0.000): 2.57 2.59 2.72 2.72 4.11 4.14 4.43 4.43 4.56 4.61 4.61 5.02 8.32 8.55 8.56 8.56 9.98 10.72 10.72 10.96 12.49 13.03 13.03 13.28

Further known sources of error: the PAW files or their frozen cores.
